# A search for the first reaction for F1-1: NaInAgHgO2

Its self-consistent runs, the preliminary ones and those for corrections included. Energies and band edges depend on the cutoff and k-points, and different programs and functionals share no zero
| Program | Functional | Cutoff (eV) | Cell | Å³/atom | k-points | Energy (eV) | Pressure (GPa) | Largest force (eV/Å) |
| --- | --- | --- | --- | --- | --- | --- | --- | --- |
| VASP | r2scan+rvv10 (spin) | 500 | Ag6Hg2 | 18.303 | 9 | −209.60367 |  | 0.0257 |
| VASP | r2scan+rvv10 | 600 | Ag6Hg2 | 17.900 | 12 | −210.14718 | 0.044 | 0.0015 |
| VASP | r2scan+rvv10 (spin) | 500 | Ag6Hg2 | 17.900 | 24 | −209.84888 |  | 0.0393 |
| VASP | r2scan+rvv10 | 500 | Ag6Hg2 | 17.900 | 24 | −209.84888 |  | 0.0334 |
| VASP | r2scan+rvv10 | 600 | Ag6Hg2 | 17.900 | 40 | −209.99710 | 0.100 | 0.0469 |
| VASP | r2scan+rvv10 (spin) | 500 | Na1In1O2 | 12.319 | 16 | −44.80788 |  | 0.0044 |
| VASP | r2scan+rvv10 | 600 | Na1In1O2 | 12.191 | 10 | −44.80695 | 0.008 | 0.0066 |
| VASP | r2scan+rvv10 | 600 | Na1In1O2 | 12.191 | 58 | −44.80819 | 0.013 | 0.0074 |
| VASP | r2scan+rvv10 | 600 | O1H2 | 650.000 | 1 | −15.06425 | −0.002 | 0.0013 |
| VASP | r2scan+rvv10 | 600 | O1H2 | 650.000 | 1 | −15.06426 | −0.002 | 0.0012 |
| VASP | r2scan+rvv10 (spin) | 500 | H24O12 | 7.553 | 6 | −189.25167 |  | 0.1471 |
| VASP | r2scan+rvv10 | 600 | H24O12 | 7.623 | 6 | −189.36414 | 0.038 | 0.0126 |
| VASP | r2scan+rvv10 | 600 | H24O12 | 7.623 | 16 | −189.36403 | −0.232 | 0.0126 |
| VASP | r2scan+rvv10 (spin) | 500 | H24O12 | 7.799 | 6 | −189.14530 |  | 0.1302 |
| VASP | r2scan+rvv10 | 600 | H24O12 | 7.701 | 6 | −189.29031 | 0.011 | 0.0062 |
| VASP | r2scan+rvv10 | 600 | H24O12 | 7.701 | 18 | −189.29003 | −0.193 | 0.0065 |
| VASP | r2scan+rvv10 (spin) | 500 | H8O4 | 6.227 | 12 | −63.04217 |  | 0.1829 |
| VASP | r2scan+rvv10 | 600 | H8O4 | 6.065 | 12 | −63.09342 | 0.128 | 0.0228 |
| VASP | r2scan+rvv10 | 600 | H8O4 | 6.065 | 40 | −63.09322 | −0.156 | 0.0229 |
| VASP | r2scan+rvv10 (spin) | 500 | In4H12O12 | 9.056 | 6 | −238.44565 |  | 0.1404 |
| VASP | r2scan+rvv10 | 600 | In4H12O12 | 8.925 | 6 | −238.50594 | 0.029 | 0.0228 |
| VASP | r2scan+rvv10 | 600 | In4H12O12 | 8.925 | 23 | −238.50643 | 0.024 | 0.0246 |
| VASP | r2scan+rvv10 (spin) | 500 | Na8H24O16 | 8.609 | 8 | −262.66393 |  | 0.1769 |
| VASP | r2scan+rvv10 | 600 | Na8H24O16 | 8.456 | 5 | −262.81182 | −0.042 | 0.0346 |
| VASP | r2scan+rvv10 | 600 | Na8H24O16 | 8.456 | 16 | −262.81302 | −0.175 | 0.0340 |
| VASP | r2scan+rvv10 (spin) | 500 | Ag8Hg3 | 18.449 | 12 | −296.10036 |  | 0.0938 |
| VASP | r2scan+rvv10 | 600 | Ag8Hg3 | 17.993 | 18 | −296.23884 | −0.061 | 0.0086 |
| VASP | r2scan+rvv10 (spin) | 500 | Ag8Hg3 | 17.993 | 41 | −295.89246 |  | 0.0795 |
| VASP | r2scan+rvv10 | 500 | Ag8Hg3 | 17.993 | 41 | −295.89245 |  | 0.0801 |
| VASP | r2scan+rvv10 | 600 | Ag8Hg3 | 17.993 | 69 | −296.16126 | 0.293 | 0.0738 |
| VASP | r2scan+rvv10 | 600 | Ag8Hg3 | 18.036 | 69 | −296.21781 | 0.015 | 0.0022 |
| VASP | r2scan+rvv10 (spin) | 500 | Ag4Hg1 | 18.189 | 11 | −123.69306 |  | 0.0920 |
| VASP | r2scan+rvv10 | 600 | Ag4Hg1 | 17.770 | 18 | −123.72360 | 0.009 | 0.0055 |
| VASP | r2scan+rvv10 (spin) | 500 | Ag4Hg1 | 17.770 | 42 | −123.62653 |  | 0.0154 |
| VASP | r2scan+rvv10 | 500 | Ag4Hg1 | 17.770 | 42 | −123.62653 |  | 0.0163 |
| VASP | r2scan+rvv10 | 600 | Ag4Hg1 | 17.770 | 75 | −123.74659 | −0.081 | 0.0126 |
| VASP | r2scan+rvv10 (spin) | 500 | Ag8Hg1 | 17.832 | 9 | −198.20646 |  | 0.0385 |
| VASP | r2scan+rvv10 | 600 | Ag8Hg1 | 17.386 | 11 | −198.83191 | 0.036 | 0.0005 |
| VASP | r2scan+rvv10 (spin) | 500 | Ag8Hg1 | 17.386 | 26 | −198.59508 |  | 0.0530 |
| VASP | r2scan+rvv10 | 500 | Ag8Hg1 | 17.386 | 26 | −198.59508 |  | 0.0502 |
| VASP | r2scan+rvv10 | 600 | Ag8Hg1 | 17.386 | 42 | −198.79033 | 0.058 | 0.0717 |
